# A search for the first reaction for S143: Cs7K6Rb7Tl7N9

Its self-consistent runs, the preliminary ones and those for corrections included. Energies and band edges depend on the cutoff and k-points, and different programs and functionals share no zero
| Program | Functional | Cutoff (eV) | Cell | Å³/atom | k-points | Energy (eV) | Pressure (GPa) | Largest force (eV/Å) |
| --- | --- | --- | --- | --- | --- | --- | --- | --- |
| VASP | r2scan+rvv10 (spin) | 500 | Cs1N2 | 24.504 | 17 | −45.07152 |  | 0.1983 |
| VASP | r2scan+rvv10 (spin) | 600 | Cs1N2 | 24.120 | 30 | −45.09608 | −0.010 | 0.0131 |
| VASP | r2scan+rvv10 (spin) | 600 | Cs1N2 | 24.117 | 30 | −45.09607 | −0.009 | 0.0129 |
| VASP | r2scan+rvv10 | 600 | Cs1N2 | 24.120 | 250 | −45.09243 | −0.037 | 0.0123 |
| VASP | r2scan+rvv10 (spin) | 500 | Cs12Tl12 | 48.691 | 5 | −951.09213 |  | 0.2250 |
| VASP | r2scan+rvv10 | 600 | Cs12Tl12 | 46.493 | 5 | −951.25205 | 0.006 | 0.0216 |
| VASP | r2scan+rvv10 | 600 | Cs12Tl12 | 46.493 | 8 | −951.22345 | −0.009 | 0.0246 |
| VASP | r2scan+rvv10 (spin) | 500 | K12Tl12 | 39.830 | 5 | −733.11582 |  | 0.0984 |
| VASP | r2scan+rvv10 | 600 | K12Tl12 | 38.493 | 5 | −733.22272 | 0.036 | 0.0086 |
| VASP | r2scan+rvv10 | 600 | K12Tl12 | 38.493 | 10 | −733.19667 | 0.027 | 0.0251 |
| VASP | r2scan+rvv10 (spin) | 500 | Rb12Tl12 | 44.359 | 5 | −825.49081 |  | 0.1629 |
| VASP | r2scan+rvv10 | 600 | Rb12Tl12 | 42.585 | 5 | −825.61455 | 0.021 | 0.0068 |
| VASP | r2scan+rvv10 | 600 | Rb12Tl12 | 42.585 | 8 | −825.56567 | 0.011 | 0.0192 |
| VASP | r2scan+rvv10 (spin) | 500 | Cs2K2N8 | 22.506 | 5 | −143.77656 |  | 0.4040 |
| VASP | r2scan+rvv10 (spin) | 600 | Cs2K2N8 | 21.880 | 8 | −143.85185 | −0.027 | 0.0079 |
| VASP | r2scan+rvv10 | 500 | Cs2K2N8 | 21.880 | 18 | −143.64476 |  | 0.2357 |
| VASP | r2scan+rvv10 (spin) | 500 | Cs2K2N8 | 21.880 | 18 | −143.81057 |  | 0.1076 |
| VASP | r2scan+rvv10 (spin) | 600 | Cs2K2N8 | 21.880 | 27 | −143.84713 | 0.009 | 0.0414 |
| VASP | r2scan+rvv10 (spin) | 500 | K2O1 | 21.466 | 8 | −25.73652 |  | 0.0000 |
| VASP | r2scan+rvv10 | 600 | K2O1 | 21.039 | 8 | −25.74049 | −0.046 | 0.0000 |
| VASP | r2scan+rvv10 | 600 | K2O1 | 21.039 | 20 | −25.74082 | −0.023 | 0.0000 |
| VASP | r2scan+rvv10 (spin) | 500 | Cs8Tl8O1 | 44.119 | 4 | −643.19663 |  | 0.1844 |
| VASP | r2scan+rvv10 | 600 | Cs8Tl8O1 | 42.675 | 4 | −643.25222 | −0.007 | 0.0191 |
| VASP | r2scan+rvv10 | 600 | Cs8Tl8O1 | 42.675 | 8 | −643.34417 | −0.037 | 0.0296 |
| VASP | r2scan+rvv10 (spin) | 500 | K1Rb1N4 | 20.228 | 18 | −61.42690 |  | 0.1767 |
| VASP | r2scan+rvv10 | 600 | K1Rb1N4 | 18.591 | 21 | −61.47591 | −0.015 | 0.0168 |
| VASP | r2scan+rvv10 | 600 | K1Rb1N4 | 18.817 | 24 | −61.47746 | 0.015 | 0.0169 |
| VASP | r2scan+rvv10 | 600 | K1Rb1N4 | 18.817 | 101 | −61.47025 | −0.013 | 0.0310 |
| VASP | r2scan+rvv10 (spin) | 500 | K20Tl12O4 | 33.613 | 4 | −836.27620 |  | 0.0962 |
| VASP | r2scan+rvv10 | 600 | K20Tl12O4 | 32.382 | 4 | −836.41597 | 0.022 | 0.0170 |
| VASP | r2scan+rvv10 | 600 | K20Tl12O4 | 32.382 | 9 | −836.33078 | −0.003 | 0.0364 |
| VASP | r2scan+rvv10 (spin) | 500 | Rb8Tl8O1 | 39.954 | 4 | −559.26609 |  | 0.1998 |
| VASP | r2scan+rvv10 | 600 | Rb8Tl8O1 | 39.041 | 4 | −559.33638 | 0.000 | 0.0029 |
| VASP | r2scan+rvv10 | 600 | Rb8Tl8O1 | 39.041 | 8 | −559.32728 | −0.008 | 0.0063 |
